# The study of a defect for S64: NaLi6Cr8CuO28

Its self-consistent runs, the preliminary ones and those for corrections included. Energies and band edges depend on the cutoff and k-points, and different programs and functionals share no zero. A gap that is reported also takes in k-points off these meshes
| Program | Functional | Cutoff (eV) | Cell | Å³/atom | k-points | Energy (eV) | Band edges on its mesh (eV) | Pressure (GPa) | Largest force (eV/Å) |
| --- | --- | --- | --- | --- | --- | --- | --- | --- | --- |
| Our DFT code | r2scan+rvv10 | 500 | Na1Li6Cu1Cr8O28 | 12.801 | 14 | −52326.89210 | 4.0230 4.9797 | −0.183 | 0.0870 |
| Our DFT code | r2scan+rvv10 | 500 | Na1Li6Cu1Cr8O28 | 12.778 | 19 | −52326.89354 | 4.0496 4.9763 | 0.011 | 0.0092 |
| Our DFT code | r2scan+rvv10 | 500 | Na1Li6Cu1Cr8O28 | 12.778 | 52 | −52326.89353 | 4.0542 4.9703 | 0.011 | 0.0092 |
| Our DFT code | r2scan+rvv10 | 500 | Na1Li6Cu1Cr8O28 | 12.778 | 38 | −52326.89354 | 4.0542 4.9703 | 0.011 | 0.0092 |
| Our DFT code | r2scan (the frozen core as stored) | 500 | Na1Li6Cu1Cr8O28 | 12.778 | 14 | −52344.15198 | 4.0533 5.0101 | 0.793 | 0.0507 |
| Our DFT code | r2scan (the frozen core as stored) | 500 | Na1Li6Cu1Cr8O28 | 12.778 | 38 | −52344.15197 | 4.0626 4.9799 | 0.793 | 0.0507 |
| Our DFT code | r2scan (the frozen core as stored) | 500 | Na1Li6Cu1Cr8O28 | 12.778 | 38 | −52344.15197 | 4.0626 4.9799 |  |  |
| Our DFT code | hse06 (the frozen core as stored) | 500 | Na1Li6Cu1Cr8O28 | 12.778 | 7 | −52233.72834 | 3.7474 5.3694 |  |  |
| Our DFT code | r2scan (the frozen core as stored) | 500 | Na1Li6Cu1Cr8O28 | 12.778 | 19 | −52344.15197 | 4.0581 4.9858 | 0.793 | 0.0507 |
| VASP | r2scan | 420 | Na1Li6Cu1Cr8O28 | 12.778 | 19 | −401.82915 |  | −1.500 | 0.2119 |
| VASP | r2scan+rvv10 | 420 | Na1Li6Cu1Cr8O28 | 12.778 | 19 | −392.09915 |  | −2.288 | 0.2587 |
| Our DFT code | r2scan | 500 | Na1Li6Cu1Cr8O28 | 12.778 | 14 | −52344.12887 | 4.0552 5.0127 | 0.824 | 0.0447 |
| Our DFT code | r2scan | 500 | Na1Li6Cu1Cr8O28 | 12.778 | 38 | −52344.12885 | 4.0646 4.9825 | 0.824 | 0.0447 |
| Our DFT code | r2scan | 500 | Na1Li6Cu1Cr8O28 | 12.778 | 26 | −52344.12884 | 4.0646 4.9825 |  |  |
| VASP | r2scan+rvv10 (spin) | 420 | Cr2 | 12.979 | 85 | −29.51491 |  | −3.070 | 0.0000 |
| VASP | r2scan+rvv10 | 420 | Cu1 | 11.438 | 145 | −10.53634 |  | −1.909 | 0.0000 |
| VASP | r2scan+rvv10 | 420 | Li1 | 21.007 | 104 | −2.31585 |  | 0.018 | 0.0000 |
| VASP | r2scan+rvv10 | 420 | Na1 | 37.656 | 56 | −3.27982 |  | −0.263 | 0.0000 |
| Our DFT code | r2scan+rvv10 (spin) | 500 | Cr2Cu2O8 | 11.701 | 18 | −24566.91464 | 6.5444 7.1129 | −2.826 | 0.4560 |
| Our DFT code | r2scan+rvv10 (spin) | 500 | Cr2Cu2O8 | 11.373 | 18 | −24566.96051 | 7.0445 7.5276 | −0.023 | 0.0145 |
| Our DFT code | r2scan+rvv10 (spin) | 500 | Cr2Cu2O8 | 11.373 | 76 | −24566.96043 | 7.0904 7.5276 | −0.022 | 0.0145 |
| Our DFT code | r2scan+rvv10 | 420 | Cr2Cu2O8 | 11.373 | 24 | −24566.22993 |  | 0.390 | 0.4495 |
| Our DFT code | r2scan+rvv10 (spin) | 420 | Cr2Cu2O8 | 11.373 | 24 | −24566.90532 | 7.0922 7.5343 | 0.014 | 0.0110 |
| Our DFT code | r2scan+rvv10 (spin) | 420 | Cr2Cu2O8 | 11.373 | 30 | −24566.90867 | 6.9008 7.5370 | 0.123 | 0.0873 |
| Our DFT code | r2scan+rvv10 (spin) | 420 | Cr4Cu4O16 | 11.373 | 16 | −49133.81444 | 6.8761 7.6042 | 0.113 | 0.0877 |
| Our DFT code | r2scan+rvv10 (spin) | 420 | Cr2Cu2O8 | 12.979 | 32 | −24565.59925 | 5.1280 5.5046 | −19.304 | 2.9692 |
| Our DFT code | r2scan+rvv10 (spin) | 420 | Cr2Cu2O8 | 12.979 | 42 | −24565.61222 | 4.9427 5.5126 | −19.256 | 2.9832 |
| Our DFT code | r2scan+rvv10 (spin) | 420 | Cr2Cu2O8 | 12.979 | 32 | −24565.59925 | 5.1275 5.5041 | −19.305 | 2.9696 |
| Our DFT code | r2scan+rvv10 (spin) | 500 | Cr2Cu2O8 | 11.373 | 86 | −24566.96380 | 6.8988 7.5223 | 0.087 | 0.0825 |
| Our DFT code | r2scan+rvv10 (spin) | 500 | Li12Cr6O24 | 12.686 | 6 | −36417.82058 | 1.2234 4.4085 | −2.459 | 0.2789 |
| Our DFT code | r2scan+rvv10 | 500 | Li12Cr6O24 | 12.268 | 6 | −36417.93849 | 1.4930 4.7276 | −0.018 | 0.0041 |
| Our DFT code | r2scan+rvv10 | 500 | Li12Cr6O24 | 12.268 | 19 | −36417.93858 | 1.4939 4.7215 | −0.018 | 0.0041 |
| Our DFT code | r2scan+rvv10 (spin) | 500 | Li8Cr8O28 | 12.017 | 11 | −44621.29093 | 2.5988 5.2761 | −3.819 | 0.6165 |
| Our DFT code | r2scan+rvv10 | 500 | Li8Cr8O28 | 11.208 | 6 | −44621.68442 | 3.2502 6.0230 | 0.057 | 0.0271 |
| Our DFT code | r2scan+rvv10 | 500 | Li8Cr8O28 | 11.208 | 32 | −44621.68421 | 3.2662 6.0091 | 0.058 | 0.0271 |
| Our DFT code | r2scan+rvv10 (spin) | 500 | Na1Cr3O8 | 13.285 | 21 | −16183.55333 | 4.4967 5.6878 | −2.430 | 0.5688 |
| Our DFT code | r2scan+rvv10 (spin) | 500 | Na1Cr3O8 | 12.695 | 17 | −16183.61582 | 4.9606 6.1507 | −0.028 | 0.0122 |
| Our DFT code | r2scan+rvv10 | 420 | Na1Cr3O8 | 12.695 | 17 | −16181.50852 |  | −1.881 | 1.5734 |
| Our DFT code | r2scan+rvv10 (spin) | 420 | Na1Cr3O8 | 12.695 | 17 | −16183.56602 | 4.9611 6.1512 | 0.006 | 0.0123 |
| Our DFT code | r2scan+rvv10 (spin) | 420 | Na2Cr6O16 | 12.695 | 9 | −32367.11133 | 4.9033 6.1658 | −0.018 | 0.0478 |
| Our DFT code | r2scan+rvv10 (spin) | 420 | Na1Cr3O8 | 12.695 | 18 | −16183.56580 | 4.9382 6.2006 | 0.005 | 0.0123 |
| Our DFT code | r2scan+rvv10 | 500 | Na1Cr3O8 | 12.549 | 17 | −16181.86046 |  | 0.026 | 0.0198 |
| Our DFT code | r2scan+rvv10 | 500 | Na1Cr3O8 | 12.547 | 33 | −16181.86050 |  | 0.064 | 0.0197 |
| Our DFT code | r2scan+rvv10 (spin) | 500 | Na1Cr3O8 | 12.695 | 72 | −16183.61620 | 4.9661 6.1720 | −0.029 | 0.0123 |
| Our DFT code | r2scan+rvv10 | 500 | Na1Cr3O8 | 12.547 | 163 | −16181.85918 |  | 0.068 | 0.0315 |
| Our DFT code | r2scan+rvv10 (spin) | 500 | Na8Cr8O28 | 14.284 | 10 | −54885.41481 | 1.9690 4.7514 | −2.469 | 0.4776 |
| Our DFT code | r2scan+rvv10 | 500 | Na8Cr8O28 | 13.652 | 7 | −54885.57170 | 2.3840 5.2337 | 0.010 | 0.0122 |
| Our DFT code | r2scan+rvv10 | 500 | Na8Cr8O28 | 13.652 | 42 | −54885.57159 | 2.3969 5.2144 | 0.010 | 0.0122 |

Its other runs
| Program | Run | Functional | Cutoff or basis | Atoms | k-mesh | Charge | Energy (eV) | Levels round the gap (eV) |
| --- | --- | --- | --- | --- | --- | --- | --- | --- |
| VASP | supercell | pbesol | 300 eV | 88 | one point |  | −638.36694 | 1.852 1.894 2.804 2.820 |
| VASP | supercell | pbesol | 300 eV | 87 | one point | +2 | −635.65729 | 1.551 1.659 2.037 2.364 |
| VASP | supercell | pbesol | 300 eV | 87 | one point | +2 | −635.65009 | 1.507 1.856 1.895 2.292 |
| VASP | supercell | pbesol | 300 eV | 87 | one point | +2 | −635.57317 | 1.369 1.880 1.976 2.298 |
| VASP | supercell | pbesol | 300 eV | 87 | one point |  | −629.68508 | 1.843 2.558 2.665 2.787 |
| VASP | supercell | pbesol | 300 eV | 87 | one point |  | −631.04653 | 2.180 2.602 2.760 2.767; 1.744 1.876 2.771 2.829 |
| VASP | supercell | pbesol | 300 eV | 87 | one point | -2 | −625.44779 | 2.613 2.868 2.914 2.933 |
| VASP | supercell | pbesol | 300 eV | 87 | one point | +2 | −635.57117 | 1.356 1.872 1.962 2.292 |
| VASP | supercell | pbesol | 300 eV | 87 | one point |  | −631.06078 | 1.879 2.556 2.755 2.786 |
| VASP | supercell | pbesol | 300 eV | 87 | one point | -2 | −625.43213 | 2.606 2.869 2.889 2.915 |
| VASP | supercell | pbesol | 300 eV | 87 | one point | -1 | −628.37847 | 2.473 2.748 2.776 2.831; 1.877 2.418 2.850 2.865 |
| VASP | supercell | pbesol | 300 eV | 87 | one point | -1 | −628.38592 | 2.422 2.742 2.779 2.829; 1.901 2.493 2.845 2.889 |
| VASP | supercell | pbesol | 300 eV | 87 | one point | -1 | −628.37261 | 2.563 2.736 2.770 2.829; 1.777 1.902 2.843 2.869 |
| VASP | supercell | pbesol | 300 eV | 87 | one point | +1 | −633.63774 | 1.789 2.040 2.531 2.615; 1.669 1.815 2.564 2.727 |
| VASP | supercell | pbesol | 300 eV | 87 | one point | +1 | −633.64131 | 1.786 2.045 2.531 2.618; 1.666 1.812 2.567 2.728 |
| VASP | supercell | pbesol | 300 eV | 87 | one point | +1 | −633.63865 | 1.790 2.045 2.529 2.617; 1.667 1.814 2.570 2.729 |
| VASP | supercell | r2scan+rvv10 | 420 eV | 88 | one point |  | −784.25017 | 1.480 1.515 2.516 2.548 |
| VASP | supercell | r2scan+rvv10 | 420 eV | 87 | one point | +2 | −779.79703 | 1.153 1.272 1.676 2.017 |
| VASP | supercell | r2scan+rvv10 | 420 eV | 87 | one point |  | −775.97313 | 1.529 2.185 2.450 2.498 |
| VASP | supercell | r2scan+rvv10 | 420 eV | 87 | one point | +1 | −778.31214 | 1.360 1.559 1.970 2.259; 1.240 1.352 2.431 2.509 |
| VASP | supercell | pbesol | 300 eV | 88 | one point |  | −638.36144 | 1.854 1.900 2.805 2.823 |
| VASP | supercell | r2scan+rvv10 | 420 eV | 87 | one point | +1 | −778.21488 | 1.319 1.484 1.785 2.138; 1.176 1.248 2.295 2.459 |
